# Powder patterns and thermal motion: K8MnZn2Co2Cu2PtF24, polymorph S416

DFT here is VASP in r²SCAN+rVV10.

The nominal charges in K8MnZn2Co2Cu2PtF24 are K +1, Mn +2, Zn +2, Co +2, Cu +2, Pt +2 and F -1.

Conventional cell of polymorph S416 at 300 K, from DFT's static cell and the learned potential's expansion by zero-point and thermal motion together
| Space group | a (Å) | b | c | α (°) | β | γ |
| --- | --- | --- | --- | --- | --- | --- |
| P2 | 8.163 | 5.782 | 11.840 | 90.0 | 90.0 | 90.0 |

Its highest X-ray peaks from 2θ = 3.1° to 70°, simulated for a wavelength of 1.5406 Å and lines 0.12° wide, each given by the reflection that adds the most at its top, and how far the learned potential's own cell would shift that
| h k l | d (Å) | 2θ (°) | Peak's height (highest = 100) | Shift in 2θ (°) |
| --- | --- | --- | --- | --- |
| 0 1 2 | 4.136 | 21.46 | 41 | −0.22 |
| 2 0 0 | 4.082 | 21.76 | 26 | 0.21 |
| 0 0 4 | 2.960 | 30.17 | 33 | −0.26 |
| 2 1 2 | 2.906 | 30.75 | 100 | 0.01 |
| 0 2 4 | 2.068 | 43.73 | 30 | −0.46 |
| 4 0 0 | 2.041 | 44.35 | 31 | 0.46 |

Mean square displacements in S416 at 300 K, in the learned potential (Å²)
| F | K | Mn | Co | Cu | Zn | Pt |
| --- | --- | --- | --- | --- | --- | --- |
| 0.0197 | 0.0180 | 0.0085 | 0.0065 | 0.0083 | 0.0079 | 0.0077 |

Limits and warnings
Texture, absorption, anomalous scattering and diffuse scattering are left out.
The neutron pattern is the nuclei's alone, with no magnetic lines.
In S416 53% of the rms force at 600 K isn't harmonic, so its values at that temperature and above are rough.
For K in S416 46% of the rms force isn't harmonic at 300 K, so that element's motion is rough from there.
No separate long-range electric term is added to the phonons, so the splitting of longitudinal from transverse optical modes is missing at Γ and rough near it.
Fluorescence from Co and Mn would raise the background at this wavelength (copper Kα₁).
